# A pull to the peak of the stress for S803: Lu9Nb2Tl

Its self-consistent runs, the preliminary ones and those for corrections included. Energies and band edges depend on the program, functional, cutoff and k-points. This build of our DFT code has its own zero of energy, so its totals and levels can't be compared with an earlier build's, and its gaps can differ too
| Program | Functional | Cutoff (eV) | Cell | Å³/atom | k-points | Energy (eV) | Pressure (GPa) | Largest force (eV/Å) |
| --- | --- | --- | --- | --- | --- | --- | --- | --- |
| Our DFT code | r2scan+rvv10 | 500 | Lu18Nb4Tl2 | 25.091 | 23 | −84.96649 | 0.003 | 0.0072 |
| Our DFT code | r2scan+rvv10 | 500 | Lu18Nb4Tl2 | 25.091 | 57 | −84.97128 | 0.002 | 0.0124 |
| Our DFT code | r2scan+rvv10 | 500 | Lu18Nb4Tl2 | 25.200 | 36 | −84.95407 | −0.276 | 0.0005 |
| Our DFT code | r2scan+rvv10 | 500 | Lu18Nb4Tl2 | 25.533 | 36 | −84.92744 | −1.109 | 0.0002 |
| Our DFT code | r2scan+rvv10 | 500 | Lu18Nb4Tl2 | 25.332 | 36 | −84.93842 | −0.601 | 0.0007 |
| Our DFT code | r2scan+rvv10 | 500 | Lu18Nb4Tl2 | 25.199 | 36 | −84.93748 | −0.265 | 0.0006 |
| Our DFT code | r2scan+rvv10 | 500 | Lu18Nb4Tl2 | 25.202 | 36 | −84.95426 | −0.282 | 0.0020 |
| Our DFT code | r2scan+rvv10 | 500 | Lu18Nb4Tl2 | 25.522 | 36 | −84.71418 | −0.996 | 0.0015 |
| Our DFT code | r2scan+rvv10 | 500 | Lu18Nb4Tl2 | 25.568 | 36 | −84.71512 | −1.110 | 0.0014 |
| Our DFT code | r2scan+rvv10 | 500 | Lu18Nb4Tl2 | 26.026 | 36 | −84.01007 | −1.916 | 0.0022 |
| Our DFT code | r2scan+rvv10 | 500 | Lu18Nb4Tl2 | 26.090 | 36 | −84.01136 | −2.063 | 0.0098 |
| Our DFT code | r2scan+rvv10 | 500 | Lu18Nb4Tl2 | 26.582 | 36 | −82.96716 | −2.693 | 0.0083 |
| Our DFT code | r2scan+rvv10 | 500 | Lu18Nb4Tl2 | 26.604 | 36 | −82.97043 | −2.741 | 0.0023 |
| Our DFT code | r2scan+rvv10 | 500 | Lu18Nb4Tl2 | 27.088 | 36 | −81.71456 | −3.054 | 0.0057 |
| Our DFT code | r2scan+rvv10 | 500 | Lu18Nb4Tl2 | 27.148 | 36 | −81.71750 | −3.161 | 0.0050 |
| Our DFT code | r2scan+rvv10 | 500 | Lu18Nb4Tl2 | 27.256 | 36 | −81.72744 | −3.338 | 0.0026 |
| Our DFT code | r2scan+rvv10 | 500 | Lu18Nb4Tl2 | 27.424 | 36 | −81.76575 | −3.607 | 0.0049 |
| Our DFT code | r2scan+rvv10 | 500 | Lu18Nb4Tl2 | 27.552 | 36 | −81.85045 | −3.822 | 0.0062 |
| Our DFT code | r2scan+rvv10 | 500 | Lu18Nb4Tl2 | 27.658 | 36 | −81.99743 | −4.024 | 0.0043 |
| Our DFT code | r2scan+rvv10 | 500 | Lu18Nb4Tl2 | 27.738 | 36 | −82.13963 | −4.282 | 0.0056 |
| Our DFT code | r2scan+rvv10 | 500 | Lu18Nb4Tl2 | 27.309 | 36 | −82.44972 | −3.708 | 0.0034 |
| Our DFT code | r2scan+rvv10 | 500 | Lu18Nb4Tl2 | 26.276 | 36 | −82.70527 | −1.842 | 0.0037 |
| Our DFT code | r2scan+rvv10 | 500 | Lu18Nb4Tl2 | 25.817 | 36 | −82.83610 | −0.951 | 0.0020 |
| Our DFT code | r2scan+rvv10 | 500 | Lu18Nb4Tl2 | 25.312 | 36 | −82.85647 | 0.274 | 0.0065 |
| Our DFT code | r2scan+rvv10 | 500 | Lu18Nb4Tl2 | 25.466 | 36 | −82.90332 | −0.147 | 0.0100 |
| Our DFT code | r2scan+rvv10 | 500 | Lu18Nb4Tl2 | 25.561 | 36 | −82.90438 | −0.362 | 0.0055 |
